# A shear to the peak of the stress for F1-1: Si3Ge3C10Se2S2N20F20

Its self-consistent runs, the preliminary ones and those for corrections included. Energies and band edges depend on the cutoff and k-points, and different programs and functionals share no zero. A gap that is reported also takes in k-points off these meshes
| Program | Functional | Cutoff (eV) | Cell | Å³/atom | k-points | Energy (eV) | Band edges on its mesh (eV) | Pressure (GPa) | Largest force (eV/Å) |
| --- | --- | --- | --- | --- | --- | --- | --- | --- | --- |
| Our DFT code | r2scan+rvv10 | 500 | Ge3Si3C10N20Se2S2F20 | 16.833 | 13 | −53987.67008 | 1.9780 2.6171 | 0.000 | 0.0012 |
| Our DFT code | r2scan+rvv10 | 500 | Ge3Si3C10N20Se2S2F20 | 16.833 | 26 | −53987.67080 | 1.9792 2.6168 | −0.000 | 0.0039 |
| Our DFT code | r2scan+rvv10 | 500 | Ge3Si3C10N20Se2S2F20 | 16.833 | 21 | −53987.66953 | 1.9815 2.6115 | −0.007 | 0.0011 |
| Our DFT code | r2scan+rvv10 | 500 | Ge3Si3C10N20Se2S2F20 | 17.002 | 21 | −53987.64833 | 1.8355 2.5440 | −0.275 | 0.0011 |
| Our DFT code | r2scan+rvv10 | 500 | Ge3Si3C10N20Se2S2F20 | 17.002 | 21 | −53987.66623 | 1.9033 2.5343 | −0.070 | 0.0025 |
| Our DFT code | r2scan+rvv10 | 500 | Ge3Si3C10N20Se2S2F20 | 17.002 | 21 | −53987.66683 | 1.9108 2.5389 | −0.074 | 0.0008 |
| Our DFT code | r2scan+rvv10 | 500 | Ge3Si3C10N20Se2S2F20 | 16.833 | 21 | −53987.66830 | 1.9787 2.6120 | −0.014 | 0.0017 |
| Our DFT code | r2scan+rvv10 | 500 | Ge3Si3C10N20Se2S2F20 | 16.833 | 21 | −53987.66852 | 1.9774 2.6092 | −0.011 | 0.0009 |
| Our DFT code | r2scan+rvv10 | 500 | Ge3Si3C10N20Se2S2F20 | 16.799 | 21 | −53987.66986 | 1.9990 2.6283 | −0.001 | 0.0017 |
| Our DFT code | r2scan+rvv10 | 500 | Ge3Si3C10N20Se2S2F20 | 16.694 | 21 | −53987.65895 | 2.0650 2.6607 | −0.003 | 0.0010 |
| Our DFT code | r2scan+rvv10 | 500 | Ge3Si3C10N20Se2S2F20 | 16.648 | 21 | −53987.66056 | 2.0875 2.6852 | −0.002 | 0.0003 |
| Our DFT code | r2scan+rvv10 | 500 | Ge3Si3C10N20Se2S2F20 | 16.642 | 21 | −53987.66198 | 2.0952 2.6877 | −0.013 | 0.0010 |
| Our DFT code | r2scan+rvv10 | 500 | Ge3Si3C10N20Se2S2F20 | 16.524 | 21 | −53987.65001 | 2.1578 2.7458 | 0.019 | 0.0011 |
| Our DFT code | r2scan+rvv10 | 500 | Ge3Si3C10N20Se2S2F20 | 16.546 | 21 | −53987.66577 | 2.1362 2.7382 | −0.003 | 0.0017 |
| Our DFT code | r2scan+rvv10 | 500 | Ge3Si3C10N20Se2S2F20 | 16.538 | 21 | −53987.66584 | 2.1399 2.7418 | −0.000 | 0.0013 |
| Our DFT code | r2scan+rvv10 | 500 | Ge3Si3C10N20Se2S2F20 | 16.764 | 21 | −53987.66751 | 2.0211 2.6394 | −0.002 | 0.0021 |
| Our DFT code | r2scan+rvv10 | 500 | Ge3Si3C10N20Se2S2F20 | 16.743 | 21 | −53987.66767 | 2.0319 2.6501 | 0.000 | 0.0020 |
| Our DFT code | r2scan+rvv10 | 500 | Ge3Si3C10N20Se2S2F20 | 16.685 | 21 | −53987.66444 | 2.0646 2.6724 | 0.000 | 0.0013 |
| Our DFT code | r2scan+rvv10 | 500 | Ge3Si3C10N20Se2S2F20 | 16.695 | 21 | −53987.66447 | 2.0620 2.6683 | 0.000 | 0.0015 |
| Our DFT code | r2scan+rvv10 | 500 | Ge3Si3C10N20Se2S2F20 | 16.644 | 21 | −53987.66097 | 2.0937 2.6868 | −0.009 | 0.0004 |
| Our DFT code | r2scan+rvv10 | 500 | Ge3Si3C10N20Se2S2F20 | 16.562 | 21 | −53987.66475 | 2.1294 2.7298 | −0.010 | 0.0013 |
| Our DFT code | r2scan+rvv10 | 500 | Ge3Si3C10N20Se2S2F20 | 16.540 | 21 | −53987.66580 | 2.1397 2.7409 | −0.000 | 0.0010 |
| Our DFT code | r2scan+rvv10 | 500 | Ge3Si3C10N20Se2S2F20 | 16.719 | 21 | −53987.66617 | 2.0471 2.6591 | 0.000 | 0.0011 |
| Our DFT code | r2scan+rvv10 | 500 | Ge3Si3C10N20Se2S2F20 | 16.669 | 21 | −53987.66261 | 2.0765 2.6774 | 0.000 | 0.0017 |
